# A search for the whole electrode reaction for S420: KV12Ag2Au9O36

Its self-consistent runs, the preliminary ones and those for corrections included. Energies and band edges depend on the program, functional, cutoff and k-points
| Program | Functional | Cutoff (eV) | Cell | Å³/atom | k-points | Energy (eV) | Pressure (GPa) | Largest force (eV/Å) |
| --- | --- | --- | --- | --- | --- | --- | --- | --- |
| VASP | r2scan+rvv10 (spin) | 500 | Au4O6 | 13.332 | 12 | −233.86840 |  | 0.1084 |
| VASP | r2scan+rvv10 | 600 | Au4O6 | 12.980 | 10 | −233.91433 | 0.122 | 0.0067 |
| VASP | r2scan+rvv10 | 600 | Au4O6 | 12.980 | 44 | −233.91461 | 0.139 | 0.0080 |
| VASP | r2scan+rvv10 (spin) | 500 | V4O10 | 18.057 | 10 | −154.86700 |  | 1.0012 |
| VASP | r2scan+rvv10 | 600 | V4O10 | 12.317 | 6 | −155.90969 | −0.141 | 0.0264 |
| VASP | r2scan+rvv10 | 600 | V4O10 | 12.322 | 8 | −155.91109 | 0.005 | 0.0062 |
| VASP | r2scan+rvv10 | 600 | V4O10 | 12.322 | 33 | −155.91140 | −0.001 | 0.0115 |
| VASP | r2scan+rvv10 (spin) | 500 | V6Ag2O16 | 12.396 | 8 | −278.84532 |  | 0.8063 |
| VASP | r2scan+rvv10 | 600 | V6Ag2O16 | 12.107 | 8 | −279.06996 | 0.001 | 0.0063 |
| VASP | r2scan+rvv10 | 600 | V6Ag2O16 | 12.107 | 36 | −279.07089 | −0.020 | 0.0052 |
| VASP | r2scan+rvv10 (spin) | 500 | V6Ag2O16 | 12.107 | 18 | −278.92003 |  | 0.0214 |
| VASP | r2scan+rvv10 | 500 | V6Ag2O16 | 12.107 | 18 | −278.92004 |  | 0.0209 |
| VASP | r2scan+rvv10 | 600 | V6Ag2O16 | 12.107 | 28 | −279.07045 | −0.020 | 0.0057 |
| VASP | r2scan+rvv10 (spin) | 500 | K2V6O16 | 13.277 | 9 | −264.77650 |  | 0.9135 |
| VASP | r2scan+rvv10 | 600 | K2V6O16 | 12.805 | 6 | −264.98986 | −0.009 | 0.0389 |
| VASP | r2scan+rvv10 | 600 | K2V6O16 | 12.805 | 26 | −264.98995 | −0.016 | 0.0389 |
| VASP | r2scan+rvv10 (spin) | 500 | Ag1Au3 | 17.686 | 10 | −167.12751 |  | 0.0000 |
| VASP | r2scan+rvv10 | 600 | Ag1Au3 | 17.173 | 10 | −167.26592 | −0.050 | 0.0000 |
| VASP | r2scan+rvv10 (spin) | 500 | Ag1Au3 | 17.173 | 28 | −167.25252 |  | 0.0000 |
| VASP | r2scan+rvv10 | 500 | Ag1Au3 | 17.173 | 28 | −167.25252 |  | 0.0000 |
| VASP | r2scan+rvv10 | 600 | Ag1Au3 | 17.173 | 70 | −167.28476 | −0.105 | 0.0000 |
| VASP | r2scan+rvv10 (spin) | 500 | K1Au5 | 21.595 | 12 | −256.51823 |  | 0.0000 |
| VASP | r2scan+rvv10 | 600 | K1Au5 | 20.891 | 12 | −256.55530 | 0.002 | 0.0000 |
| VASP | r2scan+rvv10 (spin) | 500 | K1Au5 | 20.891 | 28 | −256.52547 |  | 0.0000 |
| VASP | r2scan+rvv10 | 500 | K1Au5 | 20.891 | 28 | −256.52547 |  | 0.0000 |
| VASP | r2scan+rvv10 | 600 | K1Au5 | 20.891 | 40 | −256.56740 | −0.114 | 0.0000 |
| VASP | r2scan+rvv10 | 600 | K1Au5 | 20.997 | 40 | −256.59345 | −0.085 | 0.0000 |
| VASP | r2scan+rvv10 (spin) | 500 | Li1V1O2 | 8.913 | 28 | −41.71322 |  | 0.2477 |
| VASP | r2scan+rvv10 (spin) | 600 | Li1V1O2 | 8.802 | 28 | −41.74274 | 0.020 | 0.0007 |
| VASP | r2scan+rvv10 (spin) | 600 | Li1V1O2 | 8.802 | 72 | −41.74274 | −0.007 | 0.0008 |
| VASP | r2scan+rvv10 | 500 | Li1V1O2 | 8.802 | 35 | −41.13029 |  | 0.3333 |
| VASP | r2scan+rvv10 (spin) | 500 | Li1V1O2 | 8.802 | 35 | −41.72942 |  | 0.0197 |
| VASP | r2scan+rvv10 (spin) | 500 | Li2V2O4 | 8.802 | 46 | −83.57206 |  | 0.3817 |
| VASP | r2scan+rvv10 (spin) | 500 | Li2V2O4 | 8.802 | 20 | −83.46195 |  | 0.0181 |
| VASP | r2scan+rvv10 (spin) | 500 | Li2V2O4 | 8.802 | 42 | −83.57119 |  | 0.3800 |
| VASP | r2scan+rvv10 (spin) | 500 | Li4V4O8 | 8.802 | 21 | −167.14338 |  | 0.3806 |
| VASP | r2scan+rvv10 (spin) | 600 | Li2V2O4 | 8.705 | 25 | −83.64660 | −0.324 | 0.0221 |
| VASP | r2scan+rvv10 (spin) | 500 | Li6V2O8 | 10.429 | 12 | −143.33519 |  | 0.3984 |
| VASP | r2scan+rvv10 | 600 | Li6V2O8 | 10.380 | 10 | −143.42132 | −0.054 | 0.0225 |
| VASP | r2scan+rvv10 | 600 | Li6V2O8 | 10.380 | 30 | −143.42127 | −0.155 | 0.0227 |
| VASP | r2scan+rvv10 (spin) | 500 | K4Li2V2O8 | 15.086 | 9 | −158.19441 |  | 0.3621 |
| VASP | r2scan+rvv10 | 600 | K4Li2V2O8 | 14.678 | 8 | −158.28476 | −0.012 | 0.0048 |
| VASP | r2scan+rvv10 | 600 | K4Li2V2O8 | 14.678 | 33 | −158.28439 | −0.013 | 0.0067 |
